# Excerpts of the DFT runs: K12Mg4Zn3Sn5F36

Calculated with VASP (r²SCAN+rVV10).

The nominal charges in K12Mg4Zn3Sn5F36 are K +1, Mg +2, Zn +2, Sn +2 and F -1.

VASP, the last line of OSZICAR for every state that had DFT:
polymorph S103, state S103, 60 atoms: 1 F= -.54399487E+03 E0= -.54399487E+03  d E =-.129438E-18
    E0 / atoms = -543.99487 / 60 = -9.06658 eV
polymorph S57, state S57, 60 atoms: 1 F= -.54399005E+03 E0= -.54399005E+03  d E =-.120697E-35
    E0 / atoms = -543.99005 / 60 = -9.06650 eV
polymorph S73, state S73, 60 atoms: 1 F= -.54388486E+03 E0= -.54388486E+03  d E =-.226937E-25
    E0 / atoms = -543.88486 / 60 = -9.06475 eV
polymorph F2, state F2-1, 60 atoms: 1 F= -.54387163E+03 E0= -.54387163E+03  d E =-.539724E-13
    E0 / atoms = -543.87163 / 60 = -9.06453 eV
polymorph F3, state F3-1, 60 atoms: 1 F= -.54386547E+03 E0= -.54386547E+03  d E =-.415706E-13
    E0 / atoms = -543.86547 / 60 = -9.06442 eV
polymorph F1, state F1-1, 60 atoms: 1 F= -.54385927E+03 E0= -.54385927E+03  d E =-.489770E-26
    E0 / atoms = -543.85927 / 60 = -9.06432 eV
polymorph F1, state F1-7, 60 atoms: 1 F= -.54384753E+03 E0= -.54384753E+03  d E =-.244526E-26
    E0 / atoms = -543.84753 / 60 = -9.06413 eV
polymorph F1, state F1-2, 60 atoms: 1 F= -.54383570E+03 E0= -.54383570E+03  d E =-.104958E-24
    E0 / atoms = -543.83570 / 60 = -9.06393 eV
polymorph F2, state F2-7, 60 atoms: 1 F= -.54382681E+03 E0= -.54382681E+03  d E =-.556749E-25
    E0 / atoms = -543.82681 / 60 = -9.06378 eV
polymorph F1, state F1-10, 60 atoms: 1 F= -.54380535E+03 E0= -.54380535E+03  d E =-.320627E-21
    E0 / atoms = -543.80535 / 60 = -9.06342 eV
polymorph F3, state F3-6, 60 atoms: 1 F= -.54380208E+03 E0= -.54380208E+03  d E =-.109751E-28
    E0 / atoms = -543.80208 / 60 = -9.06337 eV
polymorph S37, state S37, 60 atoms: 1 F= -.54378720E+03 E0= -.54378720E+03  d E =-.114523E-21
    E0 / atoms = -543.78720 / 60 = -9.06312 eV
polymorph F2, state F2-25, 60 atoms: 1 F= -.54378322E+03 E0= -.54378322E+03  d E =-.357192E-34
    E0 / atoms = -543.78322 / 60 = -9.06305 eV
polymorph F1, state S30, 60 atoms: 1 F= -.54376976E+03 E0= -.54376976E+03  d E =-.785124E-13
    E0 / atoms = -543.76976 / 60 = -9.06283 eV
polymorph F1, state F1-14, 60 atoms: 1 F= -.54375140E+03 E0= -.54375140E+03  d E =-.194896E-33
    E0 / atoms = -543.75140 / 60 = -9.06252 eV
polymorph F1, state S64, 60 atoms: 1 F= -.54372082E+03 E0= -.54372082E+03  d E =-.232207E-31
    E0 / atoms = -543.72082 / 60 = -9.06201 eV
polymorph F3, state S149, 60 atoms: 1 F= -.54371571E+03 E0= -.54371571E+03  d E =-.248627E-23
    E0 / atoms = -543.71571 / 60 = -9.06193 eV
polymorph S60, state S60, 60 atoms: 1 F= -.54362506E+03 E0= -.54362506E+03  d E =-.122826E-32
    E0 / atoms = -543.62506 / 60 = -9.06042 eV
polymorph S60, state S114, 60 atoms: 1 F= -.54355931E+03 E0= -.54355931E+03  d E =-.621186E-21
    E0 / atoms = -543.55931 / 60 = -9.05932 eV
polymorph F3, state F3-43, 60 atoms: 1 F= -.54341844E+03 E0= -.54341844E+03  d E =-.530165E-26
    E0 / atoms = -543.41844 / 60 = -9.05697 eV
polymorph F2, state F2-47, 60 atoms: 1 F= -.54338383E+03 E0= -.54338383E+03  d E =-.586027E-23
    E0 / atoms = -543.38383 / 60 = -9.05640 eV
polymorph S748, state S748, 60 atoms: 1 F= -.54322612E+03 E0= -.54322612E+03  d E =-.326731E-12
    E0 / atoms = -543.22612 / 60 = -9.05377 eV
polymorph S2340, state S2340, 60 atoms: 1 F= -.54261009E+03 E0= -.54261009E+03  d E =-.347313E-29
    E0 / atoms = -542.61009 / 60 = -9.04350 eV
polymorph F1, state F1-SQS, 60 atoms: 1 F= -.53881143E+03 E0= -.53881143E+03  d E =-.680925E-28
    E0 / atoms = -538.81143 / 60 = -8.98019 eV
The same for the competing phases that are in no reaction up to 1200 K:
FK (a lone molecule), 2 atoms: 1 F= -.14358538E+02 E0= -.14358538E+02  d E =-.943365E-30
    E0 / atoms = -14.35854 / 2 = -7.17927 eV
F2Zn (a lone molecule), 3 atoms: 1 F= -.19083836E+02 E0= -.19083836E+02  d E =-.487172E-26
    E0 / atoms = -19.08384 / 3 = -6.36128 eV

VASP's OSZICAR for state S57:
       N       E                     dE             d eps       ncg     rms          rms(c)
DAV:   1    -0.544144407419E+03   -0.54414E+03   -0.10002E+01 16605   0.232E+01    0.337E+00
DAV:   2    -0.543980020587E+03    0.16439E+00   -0.12085E+00 17220   0.118E+01    0.171E+00
DAV:   3    -0.543987144846E+03   -0.71243E-02   -0.26275E-01 17640   0.345E+00    0.128E+00
DAV:   4    -0.543993154816E+03   -0.60100E-02   -0.38074E-02 17640   0.182E+00    0.568E-01
DAV:   5    -0.543990418610E+03    0.27362E-02   -0.13882E-02 17640   0.128E+00    0.212E-01
DAV:   6    -0.543990881693E+03   -0.46308E-03   -0.55613E-03 17640   0.431E-01    0.133E-01
DAV:   7    -0.543990762597E+03    0.11910E-03   -0.43626E-04 14625   0.177E-01    0.979E-02
DAV:   8    -0.543990185057E+03    0.57754E-03   -0.30517E-04 12015   0.212E-01    0.284E-02
DAV:   9    -0.543990050333E+03    0.13472E-03   -0.41674E-04 13995   0.121E-01    0.256E-02
DAV:  10    -0.543990054277E+03   -0.39435E-05   -0.27469E-05  8145   0.640E-02
   1 F= -.54399005E+03 E0= -.54399005E+03  d E =-.120697E-35

VASP's OUTCAR for state S57, positions and forces, with the atoms in the order F F F F F F F F F F F F F F F F F F F F F F F F F F F F F F F F F F F F Mg Mg Mg Mg K K K K K K K K K K K K Zn Zn Zn Sn Sn Sn Sn Sn:
 POSITION                                       TOTAL-FORCE (eV/Angst)
 -----------------------------------------------------------------------------------
      6.38263      4.48996     10.01223         0.006181     -0.007425      0.004244
      4.01678      6.16311      7.26332        -0.003595     -0.001109     -0.005951
      6.34842      4.63959      4.32371        -0.005850     -0.018785      0.005279
      4.16431      6.05211      1.48445        -0.000469      0.006874      0.002214
      6.52465      4.50855      1.49872         0.001736     -0.001052      0.002595
      3.99247      6.12604     10.16176        -0.000118     -0.001103      0.001258
      6.36033      4.51700      7.25063         0.000626     -0.003913     -0.001801
      3.99143      6.07731      4.32971        -0.005456      0.002683     -0.000017
      4.14356      8.47803      0.07085         0.002336      0.002173      0.000744
      3.97964      3.77262      8.59920         0.000921     -0.001401     -0.000760
      6.30706      2.13967      5.74143         0.000581      0.001748     -0.002103
      4.17429      3.67268      2.86482        -0.001108     -0.004871      0.002010
     11.20964     10.90636     10.19463         0.006986      0.004732      0.001268
      6.81962     11.89579      6.44740         0.001185      0.004612      0.001899
      4.69446     11.11834      2.34278         0.001778     -0.002525      0.006919
      1.78684      2.91992      1.61088         0.000840     -0.003034      0.009238
      3.84235      1.30781      1.06110         0.002748     -0.001208      0.001345
      8.31204      2.78217      9.36333        -0.001351     -0.001009      0.006723
      4.28101     11.27866      7.66531         0.008716     -0.001376     -0.017308
      1.57112      2.97706      4.36794         0.007044     -0.010760     -0.001778
      1.80631      5.30131      0.11162         0.000673      0.001808      0.002904
      8.63116     10.08515      8.68633        -0.007119      0.000304     -0.000482
      3.91842      8.55814      5.81167         0.001552      0.006661     -0.000329
      9.20074     10.16452      3.48365        -0.006549     -0.003865     -0.006990
      8.68137      7.69417     10.13683        -0.001993      0.001768     -0.001536
      6.11071      9.40400      7.33007        -0.003236      0.006579     -0.003658
      8.66392      7.61907      4.25405         0.015361      0.007208     -0.003148
      9.02513     12.75218     10.90277         0.002183      0.002496      0.003265
      8.97132      7.60067      1.59348        -0.003498      0.008740      0.005656
      6.23897      9.29684     10.18727         0.000556      0.003176     -0.002702
      8.60379      7.68788      7.17555        -0.000389      0.000857     -0.001782
      6.73763      9.30586      4.80571        -0.000330     -0.002231     -0.004445
      6.58836      2.10604      0.01498         0.001849     -0.006004      0.003689
      6.29708      6.91499      8.68630         0.002281      0.002197     -0.001675
      8.76370      5.14926      5.93711        -0.000453      0.000187     -0.004080
      6.32663      6.96391      2.94588         0.004741      0.007937     -0.000996
      5.12922      5.31847      8.67866         0.001102      0.004024      0.000367
      5.25992      5.31573      2.87959        -0.000552      0.001656     -0.003436
      3.01122      6.85394      0.18615        -0.000410     -0.005067     -0.000857
      7.71747      3.69732      0.07695         0.000625      0.001461     -0.005206
      6.42527      2.00650      2.92231        -0.001227     -0.005542      0.002404
      3.71633      3.63198     11.27966         0.003036     -0.004542      0.007298
      4.01845      3.69986      5.82745         0.000825     -0.006595     -0.000458
      4.10066      8.57823      2.91860         0.006488      0.010301     -0.005896
      8.64536     10.19277     11.41943        -0.000907      0.005834     -0.001060
      3.85591      8.57686      8.70744         0.000333      0.002942      0.001946
      8.86813     10.24219      6.05887        -0.002540      0.008823     -0.009764
      9.21662     12.64372      8.34755         0.000917     -0.004600     -0.000400
      8.78305      5.27508      2.93957         0.000005      0.000881     -0.001620
      4.23758      3.69411      0.01088         0.000827     -0.006283      0.003116
      8.71421      5.34578      8.66913        -0.000918     -0.006088     -0.000066
      6.28849      6.95210      5.85064        -0.001091      0.005786     -0.002166
      7.37840      3.73210      5.71018         0.001315      0.008935      0.002517
      7.46109      8.54156      8.69467        -0.000255     -0.004338      0.001993
      2.81734      6.90925      5.79242        -0.001902     -0.002782      0.007005
      5.84187     11.75342      9.17335        -0.013553     -0.005108     -0.000297
      7.32916      3.19687     11.44310        -0.009531      0.012152     -0.012407
      5.25225     10.65599      5.77157        -0.008372     -0.011646      0.014304
      2.89134      1.69241      3.00335         0.002899      0.002614     -0.009057
      7.63736      8.89588      2.82778        -0.006476     -0.003888      0.012032
 -----------------------------------------------------------------------------------
    total drift:                                0.001642      0.012211      0.014805
